# Phonons of Ti2H2N in DFT: MgTiH2N

Calculated with VASP (r²SCAN+rVV10) and phonopy.

## The displacements

| Run | Atom | Displacement (Å) | Energy above the undisplaced cell (meV) | Restoring force over displacement (eV/Å²) | Electronic steps |
| --- | --- | --- | --- | --- | --- |
| 1 | H 1 | 0.0067 −0.0117 −0.0148 | 1.04 | 6.215 | 18 |
| 2 | N 37 | 0.0067 −0.0117 −0.0148 | 2.97 | 15.171 | 18 |
| 3 | Ti 55 | 0.0067 −0.0117 −0.0148 | 2.43 | 14.856 | 18 |
| 4 | H 1 | −0.0067 0.0117 0.0148 | 1.32 | 6.272 | 18 |
| 5 | Ti 55 | −0.0067 0.0117 0.0148 | 3.34 | 14.661 | 18 |
| 6 | N 37 | −0.0067 0.0117 0.0148 | 2.96 | 15.166 | 18 |

## The run that the report quotes

```
DAV:  12    -0.927396702827E+03   -0.65163E-04   -0.70363E-04 33016   0.663E-02    0.157E-02
DAV:  13    -0.927396731600E+03   -0.28773E-04   -0.33778E-04 20416   0.434E-02    0.115E-02
DAV:  14    -0.927396745360E+03   -0.13761E-04   -0.18545E-04 19832   0.330E-02    0.426E-03
DAV:  15    -0.927396755839E+03   -0.10478E-04   -0.10728E-04 20288   0.250E-02    0.342E-03
DAV:  16    -0.927396761331E+03   -0.54925E-05   -0.54924E-05 16848   0.187E-02    0.252E-03
DAV:  17    -0.927396764808E+03   -0.34765E-05   -0.30793E-05 16848   0.157E-02    0.769E-04
DAV:  18    -0.927396766786E+03   -0.19781E-05   -0.17389E-05 16800   0.119E-02
   1 F= -.92739677E+03 E0= -.92730518E+03  d E =-.183183E+00
```

```
  FREE ENERGIE OF THE ION-ELECTRON SYSTEM (eV)
  ---------------------------------------------------
  free  energy   TOTEN  =      -927.39676679 eV

  energy  without entropy=     -927.21358344  energy(sigma->0) =     -927.30517511
 POSITION                                       TOTAL-FORCE (eV/Angst)
 -----------------------------------------------------------------------------------
     -0.00000    -14.01848     -9.41060        -0.000092      0.001668     -0.011044
     -1.51755     -6.13308     -9.41060         0.005255      0.002793     -0.012018
      1.51754     -6.13308     -9.41060         0.000567     -0.000386     -0.009782
     -1.51755    -11.39001     -9.41060         0.000125      0.000168     -0.009725
      1.51754    -11.39001     -9.41060        -0.000225      0.000175     -0.009500
     -0.00000     -3.50462     -9.41060         0.000159     -0.012737     -0.014221
     -3.03509     -8.76155     -9.41060         0.007053     -0.003924     -0.018455
     -0.00000     -8.76155     -9.41060        -0.000037     -0.000139     -0.009994
      3.03509     -8.76155     -9.41060        -0.004280     -0.002216     -0.014699
     -0.00000    -14.01848     -4.42521        -0.000369     -0.000837     -0.012451
     -1.51755     -6.13308     -4.42521        -0.000048      0.000081     -0.009758
      1.51754     -6.13308     -4.42521         0.000096      0.000003     -0.010036
     -1.51755    -11.39001     -4.42521         0.000301     -0.000133     -0.009650
      1.51754    -11.39001     -4.42521        -0.000305      0.000057     -0.009791
     -0.00000     -3.50462     -4.42521        -0.000053      0.000009     -0.009458
     -3.03509     -8.76155     -4.42521         0.000547      0.000082     -0.011971
     -0.00000     -8.76155     -4.42521         0.000165     -0.000095     -0.009456
      3.03509     -8.76155     -4.42521        -0.000191      0.000700     -0.012238
     -3.03509     -7.00924     -5.54558        -0.004161     -0.002241      0.005107
      0.00000     -7.00924     -5.54558        -0.000046     -0.000120      0.009757
      3.03509     -7.00924     -5.54558         0.006644     -0.003785      0.001762
      0.00000    -12.26617     -5.54558         0.000007     -0.012259      0.005819
     -1.51754     -4.38078     -5.54558        -0.000225      0.000207      0.010276
      1.51755     -4.38078     -5.54558         0.000130      0.000212      0.010016
     -1.51754     -9.63771     -5.54558         0.000347     -0.000284      0.009881
      1.51755     -9.63771     -5.54558         0.005229      0.002933      0.007865
      0.00000     -1.75231     -5.54558        -0.000094      0.001727      0.008601
     -3.03509     -7.00924     -0.56019        -0.000250      0.000724      0.007514
      0.00000     -7.00924     -0.56019         0.000129     -0.000012      0.010370
      3.03509     -7.00924     -0.56019         0.000609      0.000079      0.007832
      0.00000    -12.26617     -0.56019        -0.000072     -0.000064      0.010358
     -1.51754     -4.38078     -0.56019        -0.000328      0.000014      0.009980
      1.51755     -4.38078     -0.56019         0.000271     -0.000151      0.010207
     -1.51754     -9.63771     -0.56019         0.000047      0.000050      0.009807
      1.51755     -9.63771     -0.56019        -0.000048      0.000129      0.010073
      0.00000     -1.75231     -0.56019        -0.000392     -0.000768      0.007096
      0.00674     -0.01168     -7.49286        -0.106259      0.184443      0.216515
     -1.51754     -7.88539     -7.47809         0.001655      0.002218      0.002961
      1.51754     -7.88539     -7.47809         0.001591      0.002462      0.002930
      3.03509     -5.25693     -7.47809         0.000117     -0.003551      0.001389
     -3.03509     -5.25693     -7.47809         0.000016     -0.001908      0.000153
      0.00000     -5.25693     -7.47809         0.000071     -0.000183      0.001401
      1.51755     -2.62847     -7.47809         0.000467     -0.003763      0.001528
      0.00000    -10.51386     -7.47809        -0.000099     -0.000101      0.001282
     -1.51755     -2.62847     -7.47809        -0.000026     -0.002010      0.000274
      0.00000      0.00000     -2.49270        -0.000485      0.000727      0.002873
     -1.51754     -7.88539     -2.49270        -0.000031     -0.000875     -0.000350
      1.51754     -7.88539     -2.49270        -0.000002     -0.000793     -0.000273
      3.03509     -5.25693     -2.49270        -0.000042      0.000012     -0.000188
     -3.03509     -5.25693     -2.49270         0.000730     -0.000211     -0.000176
      0.00000     -5.25693     -2.49270         0.000211     -0.000324     -0.002103
      1.51755     -2.62847     -2.49270        -0.000101      0.000213     -0.000296
      0.00000    -10.51386     -2.49270         0.000270     -0.000310     -0.002431
     -1.51755     -2.62847     -2.49270         0.000675     -0.000356     -0.000229
     -0.00000    -14.01848     -6.32860         0.004715     -0.057590     -0.075978
     -1.51755     -6.13308     -6.32860        -0.001512     -0.003089     -0.033078
      1.51754     -6.13308     -6.32860         0.005094     -0.004075     -0.034131
     -1.51755    -11.39001     -6.32860         0.000014      0.000558     -0.030886
      1.51754    -11.39001     -6.32860         0.000205      0.000265     -0.030798
     -0.00000     -3.50462     -6.32860         0.001038     -0.000280     -0.031843
     -3.03509     -8.76155     -6.32860         0.005540     -0.009271     -0.037692
     -0.00000     -8.76155     -6.32860        -0.000013     -0.000891     -0.031316
      3.03509     -8.76155     -6.32860         0.026598      0.003832     -0.057351
     -0.00000    -14.01848     -1.34321        -0.000329     -0.002469     -0.030288
     -1.51755     -6.13308     -1.34321        -0.001001     -0.000313     -0.027826
      1.51754     -6.13308     -1.34321         0.002182     -0.001399     -0.028083
     -1.51755    -11.39001     -1.34321        -0.000884      0.000088     -0.029812
      1.51754    -11.39001     -1.34321         0.000746      0.000101     -0.030004
     -0.00000     -3.50462     -1.34321        -0.000385     -0.000098     -0.028156
     -3.03509     -8.76155     -1.34321        -0.000660      0.000741     -0.029379
     -0.00000     -8.76155     -1.34321        -0.000034      0.001212     -0.029676
      3.03509     -8.76155     -1.34321         0.001003      0.001326     -0.030001
     -3.03509     -7.00924     -8.62758         0.028087      0.004696      0.001861
      0.00000     -7.00924     -8.62758        -0.000081     -0.000925      0.029144
      3.03509     -7.00924     -8.62758         0.004712     -0.008499      0.022668
      0.00000    -12.26617     -8.62758         0.000808     -0.000613      0.029092
     -1.51754     -4.38078     -8.62758         0.000290      0.000112      0.029746
      1.51755     -4.38078     -8.62758         0.000113      0.000437      0.029785
     -1.51754     -9.63771     -8.62758         0.004934     -0.003878      0.026718
      1.51755     -9.63771     -8.62758        -0.001571     -0.002860      0.027746
      0.00000     -1.75231     -8.62758         0.004922     -0.063946     -0.019525
     -3.03509     -7.00924     -3.64219         0.000529      0.000670      0.030421
      0.00000     -7.00924     -3.64219         0.000096      0.000610      0.030458
      3.03509     -7.00924     -3.64219        -0.000504      0.000271      0.030764
      0.00000    -12.26617     -3.64219        -0.000314     -0.000236      0.031437
     -1.51754     -4.38078     -3.64219         0.000440      0.000283      0.029591
      1.51755     -4.38078     -3.64219        -0.000684      0.000008      0.029674
     -1.51754     -9.63771     -3.64219         0.002095     -0.000758      0.031919
      1.51755     -9.63771     -3.64219        -0.000996      0.000173      0.031672
      0.00000     -1.75231     -3.64219        -0.000414     -0.001542      0.029794
 -----------------------------------------------------------------------------------
    total drift:                               -0.000020     -0.000436     -0.002157
```

## Frequencies at the wave vectors that the supercell holds, in THz

(0.000, 0.000, 0.500): 3.66 3.66 6.35 6.35 6.36 8.28 17.08 17.08 17.54 36.42 36.42 38.25 38.31 38.31 42.32

(0.333, 0.000, 0.000): 5.93 6.08 7.56 8.45 8.97 9.72 16.46 16.89 17.18 35.09 35.89 37.91 39.32 40.66 42.18

(−0.333, 0.000, 0.500): 6.27 6.70 6.94 7.15 9.15 9.98 16.05 16.67 17.22 34.72 35.70 37.71 39.42 40.28 41.66

(−0.333, −0.333, 0.500): 7.04 7.04 8.63 9.26 9.59 9.59 16.35 16.89 16.89 34.39 36.92 36.92 39.08 41.13 41.13

(0.333, 0.333, 0.000): 7.94 7.94 8.57 8.73 8.73 9.54 16.27 16.98 16.98 34.23 37.07 37.07 39.19 41.67 41.67
